# A search for the easiest sulfiding for S1: NaCr3Cl8O

Its self-consistent runs, the preliminary ones and those for corrections included. Energies and band edges depend on the cutoff and k-points, and different programs and functionals share no zero
| Program | Functional | Cutoff (eV) | Cell | Å³/atom | k-points | Energy (eV) | Pressure (GPa) | Largest force (eV/Å) |
| --- | --- | --- | --- | --- | --- | --- | --- | --- |
| VASP | r2scan+rvv10 (spin) | 500 | Cr2Cl6 | 23.656 | 5 | −79.96390 |  | 0.0427 |
| VASP | r2scan+rvv10 (spin) | 600 | Cr2Cl6 | 22.090 | 5 | −80.05517 | 0.006 | 0.0027 |
| VASP | r2scan+rvv10 | 500 | Cr2Cl6 | 22.090 | 5 | −74.74173 |  | 0.5082 |
| VASP | r2scan+rvv10 (spin) | 500 | Cr2Cl6 | 22.090 | 5 | −80.00688 |  | 0.0051 |
| VASP | r2scan+rvv10 (spin) | 500 | Cr2Cl6 | 22.090 | 5 | −79.98528 |  | 0.0213 |
| VASP | r2scan+rvv10 (spin) | 500 | Cr4Cl12 | 22.090 | 4 | −160.01402 |  | 0.0095 |
| VASP | r2scan+rvv10 (spin) | 500 | Cr2Cl6 | 22.090 | 8 | −80.00794 |  | 0.0037 |
| VASP | r2scan+rvv10 (spin) | 500 | Cr4Cl12 | 22.090 | 4 | −159.97103 |  | 0.0204 |
| VASP | r2scan+rvv10 (spin) | 600 | Cr2Cl6 | 22.090 | 23 | −80.05476 | 0.098 | 0.0023 |
| VASP | r2scan+rvv10 (spin) | 500 | Na1Cl1 | 21.943 | 10 | −13.30872 |  | 0.0000 |
| VASP | r2scan+rvv10 | 600 | Na1Cl1 | 21.407 | 8 | −13.31157 | 0.001 | 0.0000 |
| VASP | r2scan+rvv10 | 600 | Na1Cl1 | 21.407 | 22 | −13.31332 | 0.087 | 0.0000 |
| VASP | r2scan+rvv10 (spin) | 500 | Cr4O6 | 9.773 | 13 | −125.14555 |  | 0.0436 |
| VASP | r2scan+rvv10 (spin) | 600 | Cr4O6 | 9.686 | 10 | −125.20748 | 0.102 | 0.0005 |
| VASP | r2scan+rvv10 | 500 | Cr4O6 | 9.686 | 13 | −117.00098 |  | 1.2994 |
| VASP | r2scan+rvv10 (spin) | 500 | Cr4O6 | 9.686 | 13 | −125.14691 |  | 0.0029 |
| VASP | r2scan+rvv10 (spin) | 500 | Cr4O6 | 9.686 | 13 | −125.13954 |  | 0.4577 |
| VASP | r2scan+rvv10 (spin) | 500 | Cr4O6 | 9.686 | 13 | −125.25606 |  | 0.2017 |
| VASP | r2scan+rvv10 (spin) | 500 | Cr4O6 | 9.686 | 13 | −125.39213 |  | 0.3998 |
| VASP | r2scan+rvv10 (spin) | 500 | Cr8O12 | 9.686 | 16 | −250.62409 |  | 0.5019 |
| VASP | r2scan+rvv10 (spin) | 600 | Cr4O6 | 9.569 | 10 | −125.51719 | 0.011 | 0.0075 |
| VASP | r2scan+rvv10 (spin) | 600 | Cr8O12 | 9.587 | 8 | −250.88161 | 0.012 | 0.0080 |
| VASP | r2scan+rvv10 | 600 | S1H2 | 650.000 | 1 | −14.82476 | −0.001 | 0.0001 |
| VASP | r2scan+rvv10 | 600 | S1H2 | 650.000 | 1 | −14.82476 | −0.001 | 0.0002 |
| VASP | r2scan+rvv10 | 600 | O1H2 | 650.000 | 1 | −15.06425 | −0.002 | 0.0013 |
| VASP | r2scan+rvv10 | 600 | O1H2 | 650.000 | 1 | −15.06427 | −0.002 | 0.0012 |
| VASP | r2scan+rvv10 (spin) | 500 | Cr4S6 | 17.687 | 6 | −123.35134 |  | 0.0248 |
| VASP | r2scan+rvv10 (spin) | 600 | Cr4S6 | 17.435 | 6 | −123.44105 | −0.001 | 0.0289 |
| VASP | r2scan+rvv10 (spin) | 600 | Cr4S6 | 17.435 | 24 | −123.44333 | 0.106 | 0.0340 |
| VASP | r2scan+rvv10 | 500 | Cr4S6 | 17.435 | 14 | −116.22693 |  | 0.2946 |
| VASP | r2scan+rvv10 (spin) | 500 | Cr4S6 | 17.435 | 14 | −123.36781 |  | 0.0348 |
| VASP | r2scan+rvv10 (spin) | 500 | Cr4S6 | 17.435 | 14 | −123.42017 |  | 0.4589 |
| VASP | r2scan+rvv10 (spin) | 500 | Cr4S6 | 17.435 | 14 | −123.36326 |  | 0.4557 |
| VASP | r2scan+rvv10 (spin) | 500 | Cr4S6 | 17.435 | 14 | −123.41508 |  | 0.1271 |
| VASP | r2scan+rvv10 (spin) | 500 | Cr8S12 | 17.435 | 20 | −246.78244 |  | 0.4311 |
| VASP | r2scan+rvv10 (spin) | 500 | Cr8S12 | 17.435 | 20 | −246.66550 |  | 0.1942 |
| VASP | r2scan+rvv10 (spin) | 600 | Cr4S6 | 16.949 | 6 | −123.57595 | 0.049 | 0.0090 |
| VASP | r2scan+rvv10 (spin) | 600 | Cr8S12 | 16.971 | 10 | −247.06204 | 0.034 | 0.0166 |
| VASP | r2scan+rvv10 (spin) | 600 | Cr4S6 | 16.949 | 23 | −123.57024 | 0.167 | 0.0097 |
| VASP | r2scan+rvv10 (spin) | 500 | Cr2Cl6 | 23.791 | 10 | −79.95654 |  | 0.0726 |
| VASP | r2scan+rvv10 (spin) | 600 | Cr2Cl6 | 22.180 | 10 | −80.05294 | 0.008 | 0.0050 |
| VASP | r2scan+rvv10 | 500 | Cr2Cl6 | 22.180 | 10 | −74.76013 |  | 0.4716 |
| VASP | r2scan+rvv10 (spin) | 500 | Cr2Cl6 | 22.180 | 10 | −80.00566 |  | 0.0052 |
| VASP | r2scan+rvv10 (spin) | 500 | Cr2Cl6 | 22.180 | 10 | −79.98527 |  | 0.0255 |
| VASP | r2scan+rvv10 (spin) | 500 | Cr4Cl12 | 22.180 | 6 | −159.99714 |  | 0.0337 |
| VASP | r2scan+rvv10 (spin) | 500 | Cr2Cl6 | 22.180 | 11 | −80.00527 |  | 0.0060 |
| VASP | r2scan+rvv10 (spin) | 500 | Cr4Cl12 | 22.180 | 6 | −159.97905 |  | 0.0305 |
| VASP | r2scan+rvv10 (spin) | 500 | Cr4Cl12 | 22.180 | 6 | −160.00964 |  | 0.0102 |
| VASP | r2scan+rvv10 (spin) | 600 | Cr2Cl6 | 22.180 | 39 | −80.05272 | 0.092 | 0.0057 |
| VASP | r2scan+rvv10 (spin) | 500 | Cr2S2Cl2 | 22.354 | 12 | −67.74721 |  | 0.0417 |
| VASP | r2scan+rvv10 (spin) | 600 | Cr2S2Cl2 | 19.965 | 10 | −67.86781 | −0.042 | 0.0095 |
| VASP | r2scan+rvv10 (spin) | 600 | Cr2S2Cl2 | 19.941 | 12 | −67.86583 | 0.030 | 0.0045 |
| VASP | r2scan+rvv10 | 500 | Cr2S2Cl2 | 19.941 | 12 | −63.02983 |  | 0.4269 |
| VASP | r2scan+rvv10 (spin) | 500 | Cr2S2Cl2 | 19.941 | 12 | −67.82446 |  | 0.0126 |
| VASP | r2scan+rvv10 (spin) | 500 | Cr2S2Cl2 | 19.941 | 12 | −67.72223 |  | 0.0483 |
| VASP | r2scan+rvv10 (spin) | 500 | Cr4S4Cl4 | 19.941 | 10 | −135.45567 |  | 0.2430 |
| VASP | r2scan+rvv10 (spin) | 500 | Cr2S2Cl2 | 19.941 | 16 | −67.82448 |  | 0.0116 |
| VASP | r2scan+rvv10 (spin) | 500 | Cr4S4Cl4 | 19.941 | 8 | −135.64838 |  | 0.0106 |
| VASP | r2scan+rvv10 (spin) | 500 | Cr4S4Cl4 | 19.941 | 12 | −135.46911 |  | 0.1856 |
| VASP | r2scan+rvv10 (spin) | 500 | Cr2S2Cl2 | 19.941 | 15 | −67.80488 |  | 0.0135 |
| VASP | r2scan+rvv10 (spin) | 500 | Cr4S4Cl4 | 19.941 | 10 | −135.50296 |  | 0.1559 |
| VASP | r2scan+rvv10 (spin) | 500 | Cr2S2Cl2 | 19.941 | 16 | −67.82574 |  | 0.0121 |
| VASP | r2scan+rvv10 (spin) | 600 | Cr2S2Cl2 | 19.941 | 40 | −67.86960 | 0.120 | 0.0017 |
| VASP | r2scan+rvv10 (spin) | 500 | Cr2S2Cl2 | 22.354 | 40 | −67.75053 |  | 0.0425 |
| VASP | r2scan+rvv10 (spin) | 500 | Cr2S2Cl2 | 22.354 | 40 | −67.64567 |  | 0.0546 |
| VASP | r2scan+rvv10 (spin) | 500 | Cr4S4Cl4 | 22.354 | 36 | −135.28178 |  | 0.2422 |
| VASP | r2scan+rvv10 (spin) | 500 | Cr2S2Cl2 | 22.354 | 46 | −67.75057 |  | 0.0433 |
